# A swap for S98: K2NaCa6Ta6Tl2CuO24

Its self-consistent runs, the preliminary ones and those for corrections included. Energies and band edges depend on the cutoff and k-points, and different programs and functionals share no zero. A gap that is reported also takes in k-points off these meshes
| Program | Functional | Cutoff (eV) | Cell | Å³/atom | k-points | Energy (eV) | Band edges on its mesh (eV) | Pressure (GPa) | Largest force (eV/Å) |
| --- | --- | --- | --- | --- | --- | --- | --- | --- | --- |
| Our DFT code | r2scan+rvv10 | 500 | K2Na1Tl2Ca6Cu1Ta6O24 | 13.431 | 13 | −118384.20677 | 9.0925 10.6763 | −0.146 | 0.1410 |
| Our DFT code | r2scan+rvv10 | 500 | K2Na1Tl2Ca6Cu1Ta6O24 | 13.433 | 13 | −118384.20935 | 9.0834 10.6796 | −0.008 | 0.0094 |
| Our DFT code | r2scan+rvv10 | 500 | K2Na1Tl2Ca6Cu1Ta6O24 | 13.433 | 42 | −118384.20929 | 9.0942 10.6524 | −0.008 | 0.0092 |
| Our DFT code | r2scan+rvv10 | 500 | K6Na3Ca18Tl6Cu3Ta18O72 | 13.433 | 4 | −355152.54865 | 9.0886 10.6572 | −0.233 | 0.0153 |
| Our DFT code | r2scan+rvv10 (spin) | 500 | K6Na3Ca18Tl6Cu3Ta18O72 | 13.433 | 4 | −355152.54865 | 9.0885 10.6572 | −0.233 | 0.0154 |
| Our DFT code | r2scan+rvv10 | 500 | K6Na3Ca18Tl6Cu3Ta18O72 | 13.433 | 4 | −355152.54423 | 9.0893 10.6497 | −0.198 | 0.0104 |
| Our DFT code | r2scan+rvv10 (spin) | 500 | K6Na3Ca18Tl6Cu3Ta18O72 | 13.433 | 4 | −355152.54423 | 9.0893 10.6497 | −0.198 | 0.0103 |
| Our DFT code | r2scan+rvv10 (spin) | 500 | K6Na3Ca18Tl6Cu3Ta18O72 | 13.433 | 4 | −355152.54423 | 9.0893 10.6497 | −0.198 | 0.0104 |
| Our DFT code | r2scan+rvv10 | 500 | K6Ca18Na3Tl6Cu3Ta18O72 | 13.433 | 4 | −355152.51862 | 9.0772 10.6421 | −0.193 | 0.0054 |
| Our DFT code | r2scan+rvv10 (spin) | 500 | K6Ca18Na3Tl6Cu3Ta18O72 | 13.433 | 4 | −355152.51862 | 9.0772 10.6421 | −0.193 | 0.0054 |
| Our DFT code | r2scan+rvv10 | 500 | K2Na1Tl2Ca6Cu1Ta6O24 | 13.433 | 19 | −118384.20929 | 9.0812 10.6592 | −0.008 | 0.0091 |
| Our DFT code | r2scan+rvv10 | 500 | K2Na1Tl2Ca6Cu1Ta6O24 | 13.433 | 13 | −118384.20935 | 9.0834 10.6796 |  |  |
| Our DFT code | r2scan+rvv10 | 500 | K2Na1Tl2Ca6Cu1Ta6O24 | 13.433 | 8 | −118384.21106 | 9.0580 10.6529 | −0.008 | 0.0095 |
| Our DFT code | r2scan+rvv10 | 500 | K6Na3Ca18Tl6Cu3Ta18O72 | 13.433 | 7 | −355152.54364 | 9.0986 10.6641 | −0.233 | 0.0169 |
| Our DFT code | r2scan+rvv10 | 500 | K6Na3Ca18Tl6Cu3Ta18O72 | 13.433 | 7 | −355152.53964 | 9.0941 10.6561 | −0.198 | 0.0094 |
| Our DFT code | r2scan+rvv10 | 500 | K6Ca18Na3Tl6Cu3Ta18O72 | 13.433 | 7 | −355152.51387 | 9.0820 10.6485 | −0.193 | 0.0091 |
| Our DFT code | r2scan+rvv10 | 500 | K6Na3Tl6Ca18Cu3Ta18O72 | 13.433 | 4 | −355152.63310 | 9.0594 10.6530 | −0.002 | 0.0121 |
